# Phonons of TiSe2 in DFT: Ti2Si3Se9O

Calculated with VASP (r²SCAN+rVV10) and phonopy.

## The displacements

| Run | Atom | Displacement (Å) | Energy above the undisplaced cell (meV) | Restoring force over displacement (eV/Å²) | Electronic steps |
| --- | --- | --- | --- | --- | --- |
| 1 | Ti 1 | 0.0131 0.0000 0.0151 | 1.30 | 7.624 | 14 |
| 2 | Se 19 | 0.0131 0.0000 0.0151 | 1.45 | 7.764 | 14 |
| 3 | Se 19 | −0.0131 0.0000 −0.0151 | 1.26 | 8.077 | 14 |
| 4 | Ti 1 | −0.0131 0.0000 −0.0151 | 1.30 | 7.627 | 14 |

## The run that the report quotes

```
DAV:   8    -0.848581764525E+03   -0.41482E-03   -0.89521E-03 13672   0.390E-01    0.916E-02
DAV:   9    -0.848581787168E+03   -0.22643E-04   -0.12582E-03 13760   0.156E-01    0.613E-02
DAV:  10    -0.848581768858E+03    0.18310E-04   -0.63482E-04 13976   0.116E-01    0.178E-02
DAV:  11    -0.848581772177E+03   -0.33190E-05   -0.13855E-04 13224   0.570E-02    0.812E-03
DAV:  12    -0.848581775629E+03   -0.34517E-05   -0.46451E-05  9968   0.279E-02    0.918E-03
DAV:  13    -0.848581778058E+03   -0.24292E-05   -0.17267E-05  6728   0.178E-02    0.563E-03
DAV:  14    -0.848581778705E+03   -0.64717E-06   -0.85630E-06  6296   0.150E-02
   1 F= -.84858178E+03 E0= -.84855711E+03  d E =-.493436E-01
```

```
  FREE ENERGIE OF THE ION-ELECTRON SYSTEM (eV)
  ---------------------------------------------------
  free  energy   TOTEN  =      -848.58177870 eV

  energy  without entropy=     -848.53243509  energy(sigma->0) =     -848.55710690
 POSITION                                       TOTAL-FORCE (eV/Angst)
 -----------------------------------------------------------------------------------
      0.00000      0.00000      0.00000        -0.037079     -0.018249     -0.044633
      3.53179      0.00000      0.00000         0.013618     -0.011183     -0.016267
      7.06358      0.00000      0.00000         0.010928     -0.001327     -0.000991
     -1.76590      3.05862      0.00000        -0.002578     -0.000391     -0.003155
      1.76590      3.05862      0.00000        -0.005584      0.028675     -0.029907
      5.29769      3.05862      0.00000        -0.003481     -0.000342     -0.001618
     -3.53179      6.11724      0.00000        -0.003069      0.000569     -0.002283
      0.00000      6.11724      0.00000         0.002140     -0.005002     -0.000991
      3.53179      6.11724      0.00000        -0.000105      0.006495     -0.000815
      0.00000      0.00000      6.12099        -0.000724     -0.000136      0.001315
      3.53179      0.00000      6.12099         0.000897     -0.000579      0.001111
      7.06358      0.00000      6.12099         0.000174     -0.000028      0.000128
     -1.76590      3.05862      6.12099        -0.000392      0.000294      0.000364
      1.76590      3.05862      6.12099        -0.000286      0.001062      0.001215
      5.29769      3.05862      6.12099         0.000338      0.000255     -0.000197
     -3.53179      6.11724      6.12099        -0.000105     -0.000677      0.000228
      0.00000      6.11724      6.12099         0.000110     -0.000199      0.000303
      3.53179      6.11724      6.12099        -0.000411      0.000021      0.000161
      1.75281      1.01954      1.51404         0.089637      0.000838      0.129069
      5.29769      1.01954      1.52916        -0.014964     -0.001977     -0.004762
      8.82948      1.01954      1.52916        -0.013235      0.000852     -0.006452
      0.00000      4.07816      1.52916        -0.001177      0.004735     -0.005487
      3.53179      4.07816      1.52916        -0.003309     -0.005925     -0.005758
      7.06359      4.07816      1.52916         0.000402     -0.000014     -0.006416
     -1.76589      7.13678      1.52916        -0.002283      0.009492     -0.004656
      1.76590      7.13678      1.52916         0.000491      0.000016     -0.006366
      5.29769      7.13678      1.52916        -0.002365     -0.007140     -0.006615
      1.76590      1.01954      7.65015        -0.000129      0.000115     -0.007022
      5.29769      1.01954      7.65015        -0.000288      0.000201     -0.007421
      8.82948      1.01954      7.65015         0.000121      0.000392     -0.007970
      0.00000      4.07816      7.65015        -0.000134     -0.000238     -0.008080
      3.53179      4.07816      7.65015         0.000015     -0.000365     -0.007387
      7.06359      4.07816      7.65015         0.000158     -0.000065     -0.007700
     -1.76589      7.13678      7.65015        -0.000201      0.000092     -0.007780
      1.76590      7.13678      7.65015        -0.000068     -0.000018     -0.007615
      5.29769      7.13678      7.65015         0.000337     -0.000001     -0.007585
     -0.00000      2.03908      4.59183         0.000940     -0.000505      0.005930
      3.53179      2.03908      4.59183        -0.002105     -0.001104      0.003195
      7.06358      2.03908      4.59183        -0.000041      0.000088      0.007309
     -1.76590      5.09770      4.59183         0.000148      0.000034      0.007355
      1.76589      5.09770      4.59183        -0.000109     -0.000071      0.007222
      5.29769      5.09770      4.59183         0.000173     -0.000173      0.007156
     -3.53179      8.15633      4.59183        -0.000036      0.001741      0.004475
     -0.00000      8.15633      4.59183        -0.000031     -0.000078      0.007191
      3.53179      8.15633      4.59183        -0.000039      0.000025      0.007131
     -0.00000      2.03908     10.71283        -0.010249      0.006784     -0.008432
      3.53179      2.03908     10.71283         0.004521      0.001799      0.004616
      7.06358      2.03908     10.71283         0.000127     -0.000185      0.007397
     -1.76590      5.09770     10.71283         0.000923      0.000433      0.007504
      1.76589      5.09770     10.71283        -0.001863      0.004456      0.002872
      5.29769      5.09770     10.71283         0.000592     -0.000259      0.007326
     -3.53179      8.15633     10.71283         0.001466     -0.008600     -0.001874
     -0.00000      8.15633     10.71283        -0.006948      0.002895      0.006265
      3.53179      8.15633     10.71283        -0.014870     -0.007527     -0.000602
 -----------------------------------------------------------------------------------
    total drift:                               -0.000080     -0.000108     -0.000159
```

## Frequencies at the wave vectors that the supercell holds, in THz

(0.000, 0.000, 0.500): 0.85 0.85 1.50 4.23 4.23 4.85 4.85 6.13 9.58

(0.333, −0.333, 0.500): 2.28 2.87 3.52 3.97 4.57 5.29 5.75 6.90 8.95

(0.333, −0.333, 0.000): 2.36 2.85 3.44 4.14 4.53 5.17 5.72 6.79 9.14

(−0.333, −0.333, 0.500): 2.96 4.46 4.46 4.70 4.70 5.72 5.90 8.07 8.07

(0.333, 0.333, 0.000): 2.96 4.31 4.31 4.86 4.86 5.77 5.94 8.05 8.05
